# The study of a defect in HSE06 for S57: K12Mg4Zn3Sn5F36

Its self-consistent runs, the preliminary ones and those for corrections included. Energies and band edges depend on the cutoff and k-points, and different programs and functionals share no zero. A gap that is reported also takes in k-points off these meshes
| Program | Functional | Cutoff (eV) | Cell | Å³/atom | k-points | Energy (eV) | Band edges on its mesh (eV) | Pressure (GPa) | Largest force (eV/Å) |
| --- | --- | --- | --- | --- | --- | --- | --- | --- | --- |
| Our DFT code | r2scan+rvv10 | 500 | K12Mg4Zn3Sn5F36 | 14.507 | 7 | −95576.10007 | 4.8708 8.9529 | 0.003 | 0.1069 |
| Our DFT code | r2scan+rvv10 | 500 | K12Mg4Zn3Sn5F36 | 14.534 | 7 | −95576.10667 | 4.8780 8.9600 | 0.008 | 0.0085 |
| Our DFT code | r2scan+rvv10 | 500 | K12Mg4Zn3Sn5F36 | 14.534 | 31 | −95576.10666 | 4.8799 8.9153 | 0.008 | 0.0085 |
| Our DFT code | r2scan (the frozen core as stored) | 500 | K12Mg4Zn3Sn5F36 | 14.534 | 7 | −95611.55738 | 4.8888 9.0302 | 1.074 | 0.0146 |
| Our DFT code | r2scan (the frozen core as stored) | 500 | K12Mg4Zn3Sn5F36 | 14.534 | 31 | −95611.55737 | 4.8909 8.9865 | 1.074 | 0.0146 |
| Our DFT code | r2scan (the frozen core as stored) | 500 | K12Mg4Zn3Sn5F36 | 14.534 | 31 | −95611.55737 | 4.8909 8.9865 |  |  |
| Our DFT code | hse06 (the frozen core as stored) | 500 | K12Mg4Zn3Sn5F36 | 14.534 | 4 | −95418.23171 | 4.4372 9.2930 |  |  |
| Our DFT code | r2scan (the frozen core as stored) | 500 | K12Mg4Zn3Sn5F36 | 14.534 | 14 | −95611.55756 | 4.8899 8.9872 | 1.074 | 0.0146 |
| VASP | r2scan | 420 | K12Mg4Zn3Sn5F36 | 14.534 | 14 | −529.40642 |  | −2.505 | 0.1749 |
| VASP | r2scan+rvv10 | 420 | K12Mg4Zn3Sn5F36 | 14.534 | 14 | −514.34789 |  | −3.535 | 0.1914 |
| Our DFT code | r2scan | 500 | K12Mg4Zn3Sn5F36 | 14.534 | 7 | −95611.56132 | 4.8922 9.0320 | 1.079 | 0.0172 |
| Our DFT code | r2scan | 500 | K12Mg4Zn3Sn5F36 | 14.534 | 31 | −95611.56131 | 4.8943 8.9884 | 1.079 | 0.0172 |
| Our DFT code | r2scan | 500 | K12Mg4Zn3Sn5F36 | 14.534 | 7 | −95611.56132 | 4.8922 9.0320 |  |  |

Its other runs
| Program | Run | Functional | Cutoff or basis | Atoms | k-mesh | Charge | Energy (eV) | Levels round the gap (eV) |
| --- | --- | --- | --- | --- | --- | --- | --- | --- |
| VASP | supercell | pbesol | 300 eV | 120 | one point |  | −562.31628 | −0.368 −0.319 3.246 3.375 |
| VASP | supercell | pbesol | 300 eV | 120 | one point | +3 | −564.58005 | −0.373 −0.213 1.419 3.126 |
| VASP | supercell | pbesol | 300 eV | 120 | one point | +3 | −564.72659 | −0.357 −0.206 1.341 3.257 |
| VASP | supercell | pbesol | 300 eV | 120 | one point | +3 | −564.34456 | −0.337 −0.177 1.361 3.307 |
| VASP | supercell | pbesol | 300 eV | 120 | one point | +1 | −564.26731 | −0.285 −0.189 3.266 3.445 |
| VASP | supercell | pbesol | 300 eV | 120 | one point | +1 | −564.26746 | −0.284 −0.193 3.271 3.436 |
| VASP | supercell | pbesol | 300 eV | 120 | one point | +1 | −564.26811 | −0.287 −0.194 3.274 3.443 |
| VASP | supercell | pbesol | 300 eV | 120 | one point | +1 | −564.26593 | −0.287 −0.194 3.272 3.441 |
| VASP | supercell | pbesol | 300 eV | 120 | one point | +1 | −564.26793 | −0.280 −0.185 3.271 3.444 |
| VASP | supercell | pbesol | 300 eV | 120 | one point | +2 | −564.27466 | −0.258 −0.078 3.297 3.446; −0.372 −0.249 0.277 3.304 |
| VASP | supercell | pbesol | 300 eV | 120 | one point | +2 | −564.27356 | −0.253 −0.087 3.303 3.452; −0.359 −0.242 0.261 3.310 |
| VASP | supercell | pbesol | 300 eV | 120 | one point | +2 | −564.27423 | −0.262 −0.081 3.298 3.443; −0.377 −0.253 0.274 3.305 |
| VASP | supercell | r2scan+rvv10 | 420 eV | 120 | one point |  | −1028.67969 | −0.330 −0.319 3.738 3.834 |
| VASP | supercell | r2scan+rvv10 | 420 eV | 120 | one point | +3 | −1046.82325 | −0.305 −0.137 1.834 3.814 |
| VASP | supercell | r2scan+rvv10 | 420 eV | 120 | one point | +1 | −1045.92298 | −0.232 −0.138 3.817 3.959 |
| VASP | supercell | r2scan+rvv10 | 420 eV | 120 | one point | +2 | −1046.14786 | −0.204 −0.050 3.843 3.955; −0.334 −0.199 0.724 3.849 |
| VASP | supercell distorted for a carrier | pbesol | 300 eV | 120 | one point | +3 | −564.31350 | −0.368 −0.136 0.088 3.247 |
| VASP | supercell distorted for a carrier | pbesol | 300 eV | 120 | one point | +3 | −564.03216 | −0.358 −0.085 0.174 3.026 |
| VASP | supercell distorted for a carrier | pbesol | 300 eV | 120 | one point | +3 | −564.18110 | −0.540 −0.147 0.080 3.242 |
| VASP | supercell distorted for a carrier | pbesol | 300 eV | 120 | one point | +3 | −564.32817 | −0.358 −0.094 0.149 3.251 |
| VASP | supercell distorted for a carrier | pbesol | 300 eV | 120 | one point | +3 | −564.30267 | −0.496 −0.117 0.134 3.240 |
| VASP | supercell distorted for a carrier | r2scan+rvv10 | 420 eV | 120 | one point | +3 | −1046.26347 | −0.281 −0.046 0.203 3.677 |
| VASP | supercell distorted for a carrier | r2scan+rvv10 | 420 eV | 120 | one point | +3 | −1046.29524 | −0.347 −0.031 0.249 3.671 |
| VASP | supercell | pbesol | 300 eV | 120 | one point | +3 | −564.74038 | −0.362 −0.205 1.327 3.254 |
| VASP | supercell | pbesol | 300 eV | 120 | one point | +3 | −564.74079 | −0.365 −0.212 1.329 3.253 |
| VASP | supercell | pbesol | 300 eV | 120 | one point |  | −562.31479 | −0.372 −0.322 3.248 3.375 |
| VASP | supercell | hse06 | 420 eV | 120 | one point | +3 | −669.97345 | −0.739 −0.556 2.109 4.175 |
| VASP | supercell | hse06 | 420 eV | 120 | one point |  | −666.66811 | −0.761 −0.739 4.148 4.208 |
| VASP | supercell | hse06 | 420 eV | 120 | one point | +2 | −669.03847 | −0.627 −0.452 4.190 4.321; −0.755 −0.617 0.880 4.197 |
| VASP | supercell | hse06 | 420 eV | 120 | one point | +1 | −668.82391 | −0.657 −0.561 4.150 4.315 |
